# Band alignment by G₀W₀ for S492: V2CrGeF20

Its self-consistent runs, the preliminary ones and those for corrections included. Energies and band edges depend on the cutoff and k-points, and different programs and functionals share no zero. A gap that is reported also takes in k-points off these meshes
| Program | Functional | Cutoff (eV) | Cell | Å³/atom | k-points | Energy (eV) | Band edges on its mesh (eV) | Pressure (GPa) | Largest force (eV/Å) |
| --- | --- | --- | --- | --- | --- | --- | --- | --- | --- |
| Our DFT code | r2scan+rvv10 | 500 | Cr1Ge1V2F20 | 12.077 | 18 | −29709.11889 | 0.5343 1.7625 | −0.287 | 0.2009 |
| Our DFT code | r2scan+rvv10 | 500 | Cr1Ge1V2F20 | 12.077 | 71 | −29709.11891 | 0.5330 1.7625 | −0.287 | 0.2009 |
| Our DFT code | r2scan+rvv10 | 500 | Cr1Ge1V2F20 | 12.077 | 18 | −29709.11889 | 0.5343 1.7625 |  |  |
| Our DFT code | r2scan+rvv10 | 500 | F40V4Ge2Cr2 | 19.509 | 11 | −59417.80806 | −3.3949 −2.1660 | −0.184 | 0.2089 |
| Our DFT code | r2scan+rvv10 | 500 | Cr1Ge1V2F20 | 12.077 | 31 | −29709.11877 | 0.5328 1.7625 | −0.287 | 0.2009 |
| Our DFT code | r2scan+rvv10 | 500 | F20V2Ge1Cr1 | 26.941 | 10 | −29708.69836 | −5.1551 −3.9163 | −0.077 | 0.1877 |
| Our DFT code | r2scan+rvv10 | 500 | F20V2Ge1Cr1 | 26.941 | 11 | −29708.69845 | −5.1551 −3.9163 | −0.077 | 0.1877 |
| Our DFT code | r2scan+rvv10 | 500 | Ge2F40V4Cr2 | 27.292 | 6 | −59415.65500 | −5.2613 −4.0467 | −0.012 | 0.9395 |
| Our DFT code | r2scan+rvv10 | 500 | Ge2F40V4Cr2 | 27.292 | 7 | −59415.65088 | −5.2611 −4.0466 | −0.011 | 0.9395 |
| Our DFT code | r2scan+rvv10 | 500 | Cr2Ge2V4F40 | 12.077 | 19 | −59418.23764 | 0.5328 1.7625 | −0.287 | 0.2006 |
| Our DFT code | r2scan+rvv10 | 500 | F40V4Ge2Cr2 | 19.509 | 10 | −59417.81397 | −3.3844 −2.1727 | −0.102 | 0.2006 |
| Our DFT code | r2scan+rvv10 | 500 | F40V4Ge2Cr2 | 19.509 | 11 | −59417.81401 | −3.3845 −2.1727 | −0.102 | 0.2007 |
| Our DFT code | r2scan+rvv10 | 500 | Cr1Ge1V2F20 | 12.077 | 14 | −29709.11899 | 0.5317 1.7625 | −0.288 | 0.2008 |
| VASP | r2scan+rvv10 | 600 | Cr1Ge1V2F20 | 12.077 | 18 | −181.26644 |  | −0.305 | 0.0458 |

Further known sources of error: the limited number of empty bands; a numerical error that none of the above covers.
